# Powder patterns and thermal motion: Na4MnSiPt2Pb4CSeF36, polymorph S362

DFT here is VASP in r²SCAN+rVV10.

The nominal charges in Na4MnSiPt2Pb4CSeF36 are Na +1, Mn +4, Si +4, Pt +4, Pb +2, C +4, Se +4 and F -1.

Conventional cell of polymorph S362 in DFT, without thermal expansion
| Space group | a (Å) | b | c | α (°) | β | γ |
| --- | --- | --- | --- | --- | --- | --- |
| P1 | 9.384 | 9.386 | 9.633 | 92.9 | 118.8 | 100.1 |

Its highest X-ray peaks from 2θ = 3.1° to 70°, simulated for a wavelength of 1.5406 Å and lines 0.12° wide, each given by the reflection that adds the most at its top
| h k l | d (Å) | 2θ (°) | Peak's height (highest = 100) |
| --- | --- | --- | --- |
| 0 0 1 | 8.337 | 10.60 | 100 |
| −1 1 2 | 4.180 | 21.24 | 52 |
| 1 2 0 | 3.625 | 24.54 | 61 |
| −2 2 1 | 3.577 | 24.87 | 40 |
| 3 0 −1 | 3.016 | 29.60 | 38 |
| 0 0 3 | 2.779 | 32.18 | 37 |

Mean square displacements in S362 at 300 K, in the learned potential (Å²)
| C | F | Na | Si | Mn | Se | Pt | Pb |
| --- | --- | --- | --- | --- | --- | --- | --- |
| 0.0657 | 0.0593 | 0.0352 | 0.0221 | 0.0255 | 0.0381 | 0.0207 | 0.0254 |

Limits and warnings
Texture, absorption, anomalous scattering and diffuse scattering are left out.
The peaks' angles have no error bar, since the learned potential's relaxed structure is too far from DFT's for their lines to be compared.
No thermal expansion could be calculated for S362, so its cell is the static one, and a warm sample's lines would shift.
The neutron pattern is the nuclei's alone, with no magnetic lines.
For these phonons DFT's structure of S362 was relaxed afresh in the learned potential, which changed it by 2.9% in volume and up to 0.42 Å in an atom's place. Only the thermal motion and expansion come from the result, which can differ from the search's structure too.
With the force constants interpolated between the supercell's own wave vectors, S362 has imaginary modes down to 0.24i THz, which are left out of any sum that meets them. At q = (−1/17, −4/17, −1/17) in the conventional cell's reciprocal axes, interpolation gives 0.24i THz, and a supercell that holds that wave vector gives 0.26 THz. So that mode is an artefact of the interpolation.
In S362 75% of the rms force at 300 K isn't harmonic, so its values at that temperature and above are rough.
For F in S362 41% of the rms force isn't harmonic at 100 K, so that element's motion is rough from there.
No separate long-range electric term is added to the phonons, so the splitting of longitudinal from transverse optical modes is missing at Γ and rough near it.
Fluorescence from Mn would raise the background at this wavelength (copper Kα₁).




Further known sources of error: the mesh of k-points or wave vectors; the form of the fit or interpolation.